# A comparison of methods: Ga3CoCl6 (part 1 of 2)

The nominal charges in Ga3CoCl6 are Ga +1, Co +3 and Cl -1.

VASP's OUTCAR for polymorph F2, relaxed in r2SCAN+D3(BJ)
  FREE ENERGIE OF THE ION-ELECTRON SYSTEM (eV)
  ---------------------------------------------------
  free  energy   TOTEN  =      -385.09016642 eV
  energy  without entropy=     -385.09016642  energy(sigma->0) =     -385.09016642
 Edisp (eV)   -3.83485
  in kB      -5.13920    -5.15483    -5.06286     0.07544    -0.04900    -0.08686
  external pressure =       -5.12 kB  Pullay stress =        0.00 kB
 VOLUME and BASIS-vectors are now :
 -----------------------------------------------------------------------------
  energy-cutoff  :      600.00
  volume of cell :      972.94
      direct lattice vectors                 reciprocal lattice vectors
     7.541953607 -0.006255740 -0.004978754     0.132644218  0.048438789  0.018783317
    -3.209639683  8.789288842 -0.000125538     0.000114316  0.113817024  0.030158853
    -0.658686257 -3.890075308 14.683320286     0.000044977  0.000017398  0.068111114
  length of vectors
     7.541957845  9.356996594 15.204158908     0.142455670  0.117744997  0.068111131

VASP's OUTCAR for polymorph F2, relaxed in r2SCAN+D4
  FREE ENERGIE OF THE ION-ELECTRON SYSTEM (eV)
  ---------------------------------------------------
  free  energy   TOTEN  =      -384.91047114 eV
  energy  without entropy=     -384.91047114  energy(sigma->0) =     -384.91047114
  Edisp (eV):   -3.63160
  in kB      -5.03180    -5.08423    -5.10192     0.02525    -0.07931     0.07771
  external pressure =       -5.07 kB  Pullay stress =        0.00 kB
 VOLUME and BASIS-vectors are now :
 -----------------------------------------------------------------------------
  energy-cutoff  :      600.00
  volume of cell :      976.69
      direct lattice vectors                 reciprocal lattice vectors
     7.552390549  0.011836603 -0.017296593     0.132376448  0.048099395  0.018961646
    -3.192978519  8.785560381  0.005011123    -0.000109369  0.113766216  0.030099049
    -0.692909873 -3.893545117 14.714023493     0.000155648  0.000017797  0.067974415
  length of vectors
     7.552419630  9.347791619 15.236216886     0.142114813  0.117680570  0.067974596

VASP's OUTCAR for polymorph F2, relaxed in r2SCAN+rVV10
  FREE ENERGIE OF THE ION-ELECTRON SYSTEM (eV)
  ---------------------------------------------------
  free  energy   TOTEN  =      -367.85274576 eV
  energy  without entropy=     -367.85274576  energy(sigma->0) =     -367.85274576
  in kB      -4.67218    -4.88520    -4.82875     0.01006    -0.11186    -0.00113
  external pressure =       -4.80 kB  Pullay stress =        0.00 kB
 VOLUME and BASIS-vectors are now :
 -----------------------------------------------------------------------------
  energy-cutoff  :      600.00
  volume of cell :      965.92
      direct lattice vectors                 reciprocal lattice vectors
     7.520841189 -0.000000000 -0.000000000     0.132963850  0.048426159  0.018726981
    -3.193382446  8.768079699  0.000000000     0.000000000  0.114050058  0.030200100
    -0.650390164 -3.878667524 14.647708138     0.000000000 -0.000000000  0.068270066
  length of vectors
     7.520841189  9.331501115 15.166490128     0.142741648  0.117980769  0.068270066

VASP's OUTCAR for polymorph F1, relaxed in r2SCAN+D3(BJ)
  FREE ENERGIE OF THE ION-ELECTRON SYSTEM (eV)
  ---------------------------------------------------
  free  energy   TOTEN  =      -385.09241559 eV
  energy  without entropy=     -385.09241559  energy(sigma->0) =     -385.09241559
 Edisp (eV)   -3.70817
  in kB      -4.13571    -4.14221    -4.14394     0.04099    -0.01007    -0.00346
  external pressure =       -4.14 kB  Pullay stress =        0.00 kB
 VOLUME and BASIS-vectors are now :
 -----------------------------------------------------------------------------
  energy-cutoff  :      600.00
  volume of cell :     1004.45
      direct lattice vectors                 reciprocal lattice vectors
     7.528889410  0.011897402  0.013199421     0.132733346  0.034112615  0.019657231
    -2.406357401  9.365219143 -0.003471524    -0.000221791  0.106732312  0.030304286
    -1.069040909 -4.044673583 14.237598468    -0.000123109 -0.000005601  0.070225729
  length of vectors
     7.528910381  9.669431089 14.839523004     0.138449335  0.110951275  0.070225838

VASP's OUTCAR for polymorph F1, relaxed in r2SCAN+D4
  FREE ENERGIE OF THE ION-ELECTRON SYSTEM (eV)
  ---------------------------------------------------
  free  energy   TOTEN  =      -384.92283288 eV
  energy  without entropy=     -384.92283288  energy(sigma->0) =     -384.92283288
  Edisp (eV):   -3.51341
  in kB      -4.18219    -4.26061    -4.16716     0.02012     0.03108    -0.00687
  external pressure =       -4.20 kB  Pullay stress =        0.00 kB
 VOLUME and BASIS-vectors are now :
 -----------------------------------------------------------------------------
  energy-cutoff  :      600.00
  volume of cell :     1011.31
      direct lattice vectors                 reciprocal lattice vectors
     7.549982837  0.018387300  0.017616441     0.132322481  0.033928699  0.019509378
    -2.405060520  9.378621137  0.002007180    -0.000329816  0.106534450  0.030155136
    -1.067227816 -4.041824100 14.267603334    -0.000163334 -0.000056880  0.070060526
  length of vectors
     7.550025780  9.682089369 14.867408051     0.137989171  0.110720504  0.070060739

VASP's OUTCAR for polymorph F1, relaxed in r2SCAN+rVV10
  FREE ENERGIE OF THE ION-ELECTRON SYSTEM (eV)
  ---------------------------------------------------
  free  energy   TOTEN  =      -367.84025613 eV
  energy  without entropy=     -367.84025613  energy(sigma->0) =     -367.84025613
  in kB      -5.01865    -5.10312    -5.07006     0.00821    -0.02434     0.04494
  external pressure =       -5.06 kB  Pullay stress =        0.00 kB
 VOLUME and BASIS-vectors are now :
 -----------------------------------------------------------------------------
  energy-cutoff  :      600.00
  volume of cell :      998.28
      direct lattice vectors                 reciprocal lattice vectors
     7.513995816 -0.003457620 -0.021497768     0.133157054  0.034245086  0.019683082
    -2.411984371  9.356330282  0.038835257     0.000137143  0.106787191  0.030759680
    -1.046731616 -4.086136381 14.190348327     0.000201352 -0.000240369  0.070416071
  length of vectors
     7.514027365  9.662302682 14.803990788     0.138891867  0.111129118  0.070416770

VASP's OUTCAR for polymorph S48, relaxed in r2SCAN+D3(BJ)
  FREE ENERGIE OF THE ION-ELECTRON SYSTEM (eV)
  ---------------------------------------------------
  free  energy   TOTEN  =      -288.23215536 eV
  energy  without entropy=     -288.23215536  energy(sigma->0) =     -288.23215536
 Edisp (eV)   -3.00045
  in kB      -4.23558    -4.24120    -4.09642     0.00025     0.02655     0.00463
  external pressure =       -4.19 kB  Pullay stress =        0.00 kB
 VOLUME and BASIS-vectors are now :
 -----------------------------------------------------------------------------
  energy-cutoff  :      600.00
  volume of cell :      726.61
      direct lattice vectors                 reciprocal lattice vectors
     9.143674924  0.000965680 -0.004550994     0.109348225 -0.050495563 -0.044856481
     3.948146415  8.558297040 -0.009658014    -0.000003787  0.116866821  0.017189217
     3.178375246 -1.365619248  9.285333897     0.000053591  0.000096808  0.107692613
  length of vectors
     9.143676108  9.425094250  9.908804707     0.128526029  0.118124185  0.107692670

VASP's OUTCAR for polymorph S48, relaxed in r2SCAN+D4
  FREE ENERGIE OF THE ION-ELECTRON SYSTEM (eV)
  ---------------------------------------------------
  free  energy   TOTEN  =      -288.07905366 eV
  energy  without entropy=     -288.07905366  energy(sigma->0) =     -288.07905366
  Edisp (eV):   -2.85094
  in kB      -4.91755    -4.84120    -5.19234    -0.14304     0.06614    -0.02145
  external pressure =       -4.98 kB  Pullay stress =        0.00 kB
 VOLUME and BASIS-vectors are now :
 -----------------------------------------------------------------------------
  energy-cutoff  :      600.00
  volume of cell :      728.80
      direct lattice vectors                 reciprocal lattice vectors
     9.152837995  0.000129268 -0.001615852     0.109248525 -0.050375288 -0.044846891
     3.951317024  8.572212729 -0.003392200     0.000001374  0.116662134  0.017115228
     3.184671691 -1.362764147  9.288722364     0.000019005  0.000033841  0.107655881
  length of vectors
     9.152838138  9.439054444  9.913607973     0.128390628  0.117910918  0.107655888

VASP's OUTCAR for polymorph S48, relaxed in r2SCAN+rVV10
  FREE ENERGIE OF THE ION-ELECTRON SYSTEM (eV)
  ---------------------------------------------------
  free  energy   TOTEN  =      -275.23664952 eV
  energy  without entropy=     -275.23664952  energy(sigma->0) =     -275.23664952
  in kB      -5.23242    -5.25805    -4.96135    -0.14537    -0.10464     0.13351
  external pressure =       -5.15 kB  Pullay stress =        0.00 kB
 VOLUME and BASIS-vectors are now :
 -----------------------------------------------------------------------------
  energy-cutoff  :      600.00
  volume of cell :      723.34
      direct lattice vectors                 reciprocal lattice vectors
     9.120147563  0.000950310  0.029649910     0.109797157 -0.050550650 -0.044460101
     3.936272044  8.560024829 -0.011770945    -0.000066749  0.116875867  0.016785487
     3.144954799 -1.330976686  9.279979708    -0.000350891  0.000309759  0.107922199
  length of vectors
     9.120195809  9.421698426  9.888390315     0.128792409  0.118075083  0.107923214

VASP's OUTCAR for polymorph S193, relaxed in r2SCAN+D3(BJ)
  FREE ENERGIE OF THE ION-ELECTRON SYSTEM (eV)
  ---------------------------------------------------
  free  energy   TOTEN  =      -288.11522531 eV
  energy  without entropy=     -288.11522531  energy(sigma->0) =     -288.11522531
 Edisp (eV)   -2.70633
  in kB      -4.12242    -3.92929    -4.05196     0.06355     0.15422     0.00757
  external pressure =       -4.03 kB  Pullay stress =        0.00 kB
 VOLUME and BASIS-vectors are now :
 -----------------------------------------------------------------------------
  energy-cutoff  :      600.00
  volume of cell :      825.26
      direct lattice vectors                 reciprocal lattice vectors
     8.766475690 -0.015380849 -0.007319878     0.114007768 -0.029941421 -0.012724962
     2.484172404  9.465678493 -0.015788535     0.000152541  0.105539617 -0.039077586
     2.073908460  3.675069075  9.933616099     0.000084252  0.000145682  0.100596788
  length of vectors
     8.766492239  9.786236822 10.792773406     0.118558781  0.112541956  0.100596929

VASP's OUTCAR for polymorph S193, relaxed in r2SCAN+D4
  FREE ENERGIE OF THE ION-ELECTRON SYSTEM (eV)
  ---------------------------------------------------
  free  energy   TOTEN  =      -287.98399748 eV
  energy  without entropy=     -287.98399748  energy(sigma->0) =     -287.98399748
  Edisp (eV):   -2.54025
  in kB      -4.42889    -4.35682    -4.29362    -0.00257     0.02545    -0.10053
  external pressure =       -4.36 kB  Pullay stress =        0.00 kB
 VOLUME and BASIS-vectors are now :
 -----------------------------------------------------------------------------
  energy-cutoff  :      600.00
  volume of cell :      823.34
      direct lattice vectors                 reciprocal lattice vectors
     8.786375771  0.000289980 -0.024615613     0.113778522 -0.030225034 -0.012508824
     2.506764370  9.443342638 -0.016740580    -0.000113292  0.105855304 -0.039191702
     2.065497248  3.672560996  9.913477625     0.000282326  0.000103704  0.100775533
  length of vectors
     8.786410257  9.770407772 10.771769668     0.118387396  0.112877578  0.100775982

VASP's OUTCAR for polymorph S193, relaxed in r2SCAN+rVV10
  FREE ENERGIE OF THE ION-ELECTRON SYSTEM (eV)
  ---------------------------------------------------
  free  energy   TOTEN  =      -275.00715341 eV
  energy  without entropy=     -275.00715341  energy(sigma->0) =     -275.00715341
  in kB      -2.68137    -2.97725    -2.99021    -0.01361    -0.01136    -0.22306
  external pressure =       -2.88 kB  Pullay stress =        0.00 kB
 VOLUME and BASIS-vectors are now :
 -----------------------------------------------------------------------------
  energy-cutoff  :      600.00
  volume of cell :      810.40
      direct lattice vectors                 reciprocal lattice vectors
     8.695623867 -0.000000000 -0.000000000     0.115000374 -0.030392379 -0.012791909
     2.480562879  9.386091812 -0.000000000     0.000000000  0.106540616 -0.039276848
     2.071859910  3.660477809  9.929247802     0.000000000  0.000000000  0.100712564
  length of vectors
     8.695623867  9.708342376 10.783397572     0.119634509  0.113549873  0.100712564

VASP's OUTCAR for polymorph S228, relaxed in r2SCAN+D3(BJ)
  FREE ENERGIE OF THE ION-ELECTRON SYSTEM (eV)
  ---------------------------------------------------
  free  energy   TOTEN  =      -288.10900708 eV
  energy  without entropy=     -288.10900708  energy(sigma->0) =     -288.10900708
 Edisp (eV)   -2.81750
  in kB      -3.77797    -4.68209    -4.93815     0.05192    -0.18322    -0.52205
  external pressure =       -4.47 kB  Pullay stress =        0.00 kB
 VOLUME and BASIS-vectors are now :
 -----------------------------------------------------------------------------
  energy-cutoff  :      600.00
  volume of cell :      781.99
      direct lattice vectors                 reciprocal lattice vectors
     9.433469300  0.014398444 -0.026871911     0.105932606 -0.056574077 -0.055916744
     4.633099635  8.702586330 -0.027620820    -0.000132257  0.115027036  0.015204125
     4.357095636 -1.253705859  9.522831757     0.000298541  0.000173991  0.104897092
  length of vectors
     9.433518561  9.859076223 10.547055771     0.132472735  0.116027591  0.104897661

VASP's OUTCAR for polymorph S228, relaxed in r2SCAN+D4
  FREE ENERGIE OF THE ION-ELECTRON SYSTEM (eV)
  ---------------------------------------------------
  free  energy   TOTEN  =      -287.96288773 eV
  energy  without entropy=     -287.96288773  energy(sigma->0) =     -287.96288773
  Edisp (eV):   -2.73793
  in kB      -3.16126    -3.25002    -2.77842    -0.34593    -0.02240     0.00810
  external pressure =       -3.06 kB  Pullay stress =        0.00 kB
 VOLUME and BASIS-vectors are now :
 -----------------------------------------------------------------------------
  energy-cutoff  :      600.00
  volume of cell :      763.83
      direct lattice vectors                 reciprocal lattice vectors
     9.288643938  0.001562622  0.010804230     0.107733569 -0.056699678 -0.056474583
     4.550330256  8.650936405 -0.004993135    -0.000037123  0.115622718  0.015192627
     4.329619290 -1.248596288  9.512958151    -0.000122377  0.000125084  0.105191887
  length of vectors
     9.288650353  9.774672938 10.526203906     0.134204150  0.116616595  0.105192033

VASP's OUTCAR for polymorph S228, relaxed in r2SCAN+rVV10
  FREE ENERGIE OF THE ION-ELECTRON SYSTEM (eV)
  ---------------------------------------------------
  free  energy   TOTEN  =      -275.02394906 eV
  energy  without entropy=     -275.02394906  energy(sigma->0) =     -275.02394906
  in kB      -3.43163    -4.26824    -4.00645    -0.00789    -0.05542    -0.41960
  external pressure =       -3.90 kB  Pullay stress =        0.00 kB
 VOLUME and BASIS-vectors are now :
 -----------------------------------------------------------------------------
  energy-cutoff  :      600.00
  volume of cell :      766.57
      direct lattice vectors                 reciprocal lattice vectors
     9.360020456  0.010643826 -0.013756845     0.106818543 -0.056577166 -0.056586090
     4.574020532  8.642481613 -0.006660804    -0.000109471  0.115777078  0.015095172
     4.367410218 -1.231305127  9.475547014     0.000155005 -0.000000755  0.105463262
  length of vectors
     9.360036617  9.778251205 10.506016160     0.133465960  0.116757047  0.105463376

VASP's OUTCAR for polymorph S8, relaxed in r2SCAN+D3(BJ)
  FREE ENERGIE OF THE ION-ELECTRON SYSTEM (eV)
  ---------------------------------------------------
  free  energy   TOTEN  =      -384.99884350 eV
  energy  without entropy=     -384.99884350  energy(sigma->0) =     -384.99884350
 Edisp (eV)   -3.63905
  in kB      -4.16827    -4.18897    -4.16124     0.01082    -0.01339    -0.00624
  external pressure =       -4.17 kB  Pullay stress =        0.00 kB
 VOLUME and BASIS-vectors are now :
 -----------------------------------------------------------------------------
  energy-cutoff  :      600.00
  volume of cell :     1023.07
      direct lattice vectors                 reciprocal lattice vectors
    10.499354337  0.007565377 -0.004888146     0.095234351  0.041119001  0.043017218
    -4.250521033  9.843623326  0.000828722    -0.000051582  0.101562430  0.046394999
    -2.517998063 -4.522601208  9.897542794     0.000047038  0.000011804  0.101052539
  length of vectors
    10.499358200 10.722119657 11.169404160     0.112297974  0.111657627  0.101052550

VASP's OUTCAR for polymorph S8, relaxed in r2SCAN+D4
  FREE ENERGIE OF THE ION-ELECTRON SYSTEM (eV)
  ---------------------------------------------------
  free  energy   TOTEN  =      -384.83385456 eV
  energy  without entropy=     -384.83385456  energy(sigma->0) =     -384.83385456
  Edisp (eV):   -3.46190
  in kB      -3.47896    -3.52057    -3.55734    -0.00372    -0.00937    -0.00427
  external pressure =       -3.52 kB  Pullay stress =        0.00 kB
 VOLUME and BASIS-vectors are now :
 -----------------------------------------------------------------------------
  energy-cutoff  :      600.00
  volume of cell :     1026.60
      direct lattice vectors                 reciprocal lattice vectors
    10.515190751  0.007970149 -0.007125487     0.095098511  0.041073242  0.042993259
    -4.256562887  9.852976627  0.002305093    -0.000045500  0.101461674  0.046344054
    -2.524069692 -4.526494509  9.907438547     0.000068406  0.000005934  0.100954401
  length of vectors
    10.515196185 10.733102130 11.181118858     0.112156847  0.111544810  0.100954424

VASP's OUTCAR for polymorph S8, relaxed in r2SCAN+rVV10
  FREE ENERGIE OF THE ION-ELECTRON SYSTEM (eV)
  ---------------------------------------------------
  free  energy   TOTEN  =      -367.74388308 eV
  energy  without entropy=     -367.74388308  energy(sigma->0) =     -367.74388308
  in kB      -3.89965    -3.87089    -3.92158     0.04270    -0.02204     0.00179
  external pressure =       -3.90 kB  Pullay stress =        0.00 kB
 VOLUME and BASIS-vectors are now :
 -----------------------------------------------------------------------------
  energy-cutoff  :      600.00
  volume of cell :     1017.24
      direct lattice vectors                 reciprocal lattice vectors
    10.471686119  0.003010350  0.007140216     0.095454345  0.041253961  0.043117948
    -4.249232597  9.830016507  0.001869232    -0.000060943  0.101694043  0.046502408
    -2.508947844 -4.518049927  9.877033793    -0.000068993 -0.000049069  0.101205000
  length of vectors
    10.471688986 10.709117876 11.147349055     0.112572549  0.111821984  0.101205035

VASP's OUTCAR for polymorph S299, relaxed in r2SCAN+D3(BJ)
  FREE ENERGIE OF THE ION-ELECTRON SYSTEM (eV)
  ---------------------------------------------------
  free  energy   TOTEN  =      -288.21249619 eV
  energy  without entropy=     -288.21249619  energy(sigma->0) =     -288.21249619
 Edisp (eV)   -2.93791
  in kB      -3.70479    -3.64452    -3.71883    -0.04511     0.01225     0.11803
  external pressure =       -3.69 kB  Pullay stress =        0.00 kB
 VOLUME and BASIS-vectors are now :
 -----------------------------------------------------------------------------
  energy-cutoff  :      600.00
  volume of cell :      763.39
      direct lattice vectors                 reciprocal lattice vectors
     9.162037812 -0.004723403  0.034827391     0.109063972  0.022338431  0.024615096
    -1.856716252  9.065565545 -0.000392547    -0.000000071  0.110308148  0.014978930
    -1.817365236 -1.247128091  9.184118331    -0.000413585 -0.000079995  0.108790911
  length of vectors
     9.162105223  9.253749188  9.444902032     0.114016922  0.111320510  0.108791727

VASP's OUTCAR for polymorph S299, relaxed in r2SCAN+D4
  FREE ENERGIE OF THE ION-ELECTRON SYSTEM (eV)
  ---------------------------------------------------
  free  energy   TOTEN  =      -288.04292960 eV
  energy  without entropy=     -288.04292960  energy(sigma->0) =     -288.04292960
  Edisp (eV):   -2.73190
  in kB      -4.07258    -4.11276    -3.97266     0.07704    -0.01068     0.00377
  external pressure =       -4.05 kB  Pullay stress =        0.00 kB
 VOLUME and BASIS-vectors are now :
 -----------------------------------------------------------------------------
  energy-cutoff  :      600.00
  volume of cell :      766.13
      direct lattice vectors                 reciprocal lattice vectors
     9.177776461 -0.001903990  0.005443293     0.108948703  0.022277298  0.024906073
    -1.857102025  9.067503851  0.013224465     0.000014060  0.110265138  0.014862644
    -1.850334487 -1.240298985  9.203460157    -0.000064457 -0.000171616  0.108618700
  length of vectors
     9.177778272  9.255734920  9.469200502     0.113957933  0.111262298  0.108618855

VASP's OUTCAR for polymorph S299, relaxed in r2SCAN+rVV10
  FREE ENERGIE OF THE ION-ELECTRON SYSTEM (eV)
  ---------------------------------------------------
  free  energy   TOTEN  =      -275.11206089 eV
  energy  without entropy=     -275.11206089  energy(sigma->0) =     -275.11206089
  in kB      -4.96783    -4.78942    -4.96582     0.03943    -0.02465     0.01986
  external pressure =       -4.91 kB  Pullay stress =        0.00 kB
 VOLUME and BASIS-vectors are now :
 -----------------------------------------------------------------------------
  energy-cutoff  :      600.00
  volume of cell :      750.70
      direct lattice vectors                 reciprocal lattice vectors
     9.112520025 -0.000000000  0.000000000     0.109739128  0.022371295  0.025250363
    -1.842022762  9.035774266  0.000000000     0.000000000  0.110671202  0.015182996
    -1.842845247 -1.250798537  9.117263435    -0.000000000 -0.000000000  0.109682034
  length of vectors
     9.112520025  9.221619405  9.385364571     0.114807368  0.111707826  0.109682034

VASP's OUTCAR for polymorph S22, relaxed in r2SCAN+D3(BJ)
  FREE ENERGIE OF THE ION-ELECTRON SYSTEM (eV)
  ---------------------------------------------------
  free  energy   TOTEN  =      -384.95258248 eV
  energy  without entropy=     -384.95258248  energy(sigma->0) =     -384.95258248
 Edisp (eV)   -3.68778
  in kB      -4.81573    -4.88967    -4.75064    -0.02112     0.04936    -0.00598
  external pressure =       -4.82 kB  Pullay stress =        0.00 kB
 VOLUME and BASIS-vectors are now :
 -----------------------------------------------------------------------------
  energy-cutoff  :      600.00
  volume of cell :     1011.63
      direct lattice vectors                 reciprocal lattice vectors
     7.661692010 -0.009535565 -0.002880935     0.130478885 -0.027472016 -0.017010736
     2.022139135  9.597727614  0.010436799     0.000122111  0.104187460 -0.020101103
     2.351564371  2.651178763 13.755799390     0.000027234 -0.000084803  0.072708300
  length of vectors
     7.661698485  9.808441821 14.204950570     0.134420297  0.106108888  0.072708354

VASP's OUTCAR for polymorph S22, relaxed in r2SCAN+D4
  FREE ENERGIE OF THE ION-ELECTRON SYSTEM (eV)
  ---------------------------------------------------
  free  energy   TOTEN  =      -384.77699074 eV
  energy  without entropy=     -384.77699074  energy(sigma->0) =     -384.77699074
  Edisp (eV):   -3.48095
  in kB      -5.38862    -5.40352    -5.24131    -0.06574     0.08245    -0.06492
  external pressure =       -5.34 kB  Pullay stress =        0.00 kB
 VOLUME and BASIS-vectors are now :
 -----------------------------------------------------------------------------
  energy-cutoff  :      600.00
  volume of cell :     1022.78
      direct lattice vectors                 reciprocal lattice vectors
     7.690442478 -0.017324400 -0.009743878     0.129948950 -0.027190440 -0.016832500
     2.020024254  9.643473459  0.017213268     0.000208056  0.103689458 -0.020147886
     2.345419039  2.674254608 13.787053514     0.000091581 -0.000148674  0.072545073
  length of vectors
     7.690468164  9.852785121 14.238520736     0.133825942  0.105628993  0.072545283

VASP's OUTCAR for polymorph S22, relaxed in r2SCAN+rVV10
  FREE ENERGIE OF THE ION-ELECTRON SYSTEM (eV)
  ---------------------------------------------------
  free  energy   TOTEN  =      -367.67607439 eV
  energy  without entropy=     -367.67607439  energy(sigma->0) =     -367.67607439
  in kB      -3.36563    -3.70867    -3.40194    -0.15864    -0.05325     0.10950
  external pressure =       -3.49 kB  Pullay stress =        0.00 kB
 VOLUME and BASIS-vectors are now :
 -----------------------------------------------------------------------------
  energy-cutoff  :      600.00
  volume of cell :     1002.26
      direct lattice vectors                 reciprocal lattice vectors
     7.640426168 -0.000533972  0.004414902     0.130890663 -0.027778913 -0.017051554
     2.029097418  9.561856868 -0.001646969     0.000018900  0.104574731 -0.020061042
     2.345723173  2.631412352 13.719305993    -0.000042119  0.000021493  0.072893063
  length of vectors
     7.640427462  9.774781113 14.164960469     0.134888062  0.106481548  0.072893079

VASP's OUTCAR for polymorph S447, relaxed in r2SCAN+D3(BJ)
  FREE ENERGIE OF THE ION-ELECTRON SYSTEM (eV)
  ---------------------------------------------------
  free  energy   TOTEN  =      -288.07127333 eV
  energy  without entropy=     -288.07127333  energy(sigma->0) =     -288.07127333
 Edisp (eV)   -2.69358
  in kB      -4.68860    -4.71787    -4.59805    -0.13580     0.01305     0.22584
  external pressure =       -4.67 kB  Pullay stress =        0.00 kB
 VOLUME and BASIS-vectors are now :
 -----------------------------------------------------------------------------
  energy-cutoff  :      600.00
  volume of cell :      821.37
      direct lattice vectors                 reciprocal lattice vectors
     9.274279560  0.051191079  0.034558191     0.107707123  0.007556121  0.020464629
    -0.663146547  9.432216755  0.007556091    -0.000720725  0.105939712  0.036490272
    -1.554266716 -3.240303575  9.376653180    -0.000396380 -0.000113219  0.106543032
  length of vectors
     9.274485223  9.455502808 10.041759663     0.109894133  0.112050355  0.106543829

VASP's OUTCAR for polymorph S447, relaxed in r2SCAN+D4
  FREE ENERGIE OF THE ION-ELECTRON SYSTEM (eV)
  ---------------------------------------------------
  free  energy   TOTEN  =      -287.94114219 eV
  energy  without entropy=     -287.94114219  energy(sigma->0) =     -287.94114219
  Edisp (eV):   -2.55290
  in kB      -4.97925    -5.09029    -5.08426    -0.09478     0.02496     0.14362
  external pressure =       -5.05 kB  Pullay stress =        0.00 kB
 VOLUME and BASIS-vectors are now :
 -----------------------------------------------------------------------------
  energy-cutoff  :      600.00
  volume of cell :      819.55
      direct lattice vectors                 reciprocal lattice vectors
     9.281044252  0.058469937  0.055040146     0.107578730  0.007526184  0.020294114
    -0.656238483  9.425761896 -0.016887660    -0.000886819  0.106096465  0.036830472
    -1.537434018 -3.261964648  9.359627434    -0.000634227  0.000147172  0.106788972
  length of vectors
     9.281391628  9.448593624 10.030291244     0.109734578  0.112310863  0.106790956

VASP's OUTCAR for polymorph S447, relaxed in r2SCAN+rVV10
  FREE ENERGIE OF THE ION-ELECTRON SYSTEM (eV)
  ---------------------------------------------------
  free  energy   TOTEN  =      -274.95462092 eV
  energy  without entropy=     -274.95462092  energy(sigma->0) =     -274.95462092
  in kB      -0.99458    -0.75930    -0.16626    -0.26674     0.13128     0.06920
  external pressure =       -0.64 kB  Pullay stress =        0.00 kB
 VOLUME and BASIS-vectors are now :
 -----------------------------------------------------------------------------
  energy-cutoff  :      600.00
  volume of cell :      787.90
      direct lattice vectors                 reciprocal lattice vectors
     9.163688778  0.046321750  0.191933126     0.108588054  0.008940003  0.023543368
    -0.752815743  9.352080940 -0.079038548    -0.001309133  0.107132419  0.036647808
    -1.729143867 -3.159739162  9.175086774    -0.002282825  0.000735874  0.108813994
  length of vectors
     9.165815624  9.382664682  9.856779768     0.111470082  0.113234848  0.108840425

VASP's OUTCAR for polymorph S24, relaxed in r2SCAN+D3(BJ)
  FREE ENERGIE OF THE ION-ELECTRON SYSTEM (eV)
  ---------------------------------------------------
  free  energy   TOTEN  =      -384.70212990 eV
  energy  without entropy=     -384.70212990  energy(sigma->0) =     -384.70212990
 Edisp (eV)   -3.98429
  in kB      -4.70094    -4.96727    -4.71297     0.07542    -0.10143     0.02476
  external pressure =       -4.79 kB  Pullay stress =        0.00 kB
 VOLUME and BASIS-vectors are now :
 -----------------------------------------------------------------------------
  energy-cutoff  :      600.00
  volume of cell :      938.71
      direct lattice vectors                 reciprocal lattice vectors
     7.767664952 -0.000000000 -0.000000000     0.128738817 -0.033483262 -0.023015120
     2.042495488  7.853131389  0.000000000     0.000000000  0.127337740  0.005200531
     2.587605926 -0.628474278 15.388522959     0.000000000 -0.000000000  0.064983495
  length of vectors
     7.767664952  8.114398341 15.617212402     0.134998176  0.127443891  0.064983495
